# A pull to the peak of the stress for S19: Os5Pd3

Its self-consistent runs, the preliminary ones and those for corrections included. Energies and band edges depend on the cutoff and k-points, and different programs and functionals share no zero
| Program | Functional | Cutoff (eV) | Cell | Å³/atom | k-points | Energy (eV) | Pressure (GPa) | Largest force (eV/Å) |
| --- | --- | --- | --- | --- | --- | --- | --- | --- |
| Our DFT code | r2scan+rvv10 | 500 | Os5Pd3 | 14.198 | 48 | −77926.06468 | 0.004 | 0.0018 |
| Our DFT code | r2scan+rvv10 | 500 | Os5Pd3 | 14.198 | 74 | −77926.06118 | 0.049 | 0.0332 |
| Our DFT code | r2scan+rvv10 | 500 | Os5Pd3 | 14.260 | 66 | −77926.05079 | −0.983 | 0.0002 |
| Our DFT code | r2scan+rvv10 | 500 | Os5Pd3 | 14.463 | 66 | −77926.02834 | −5.382 | 0.0008 |
| Our DFT code | r2scan+rvv10 | 500 | Os5Pd3 | 14.280 | 66 | −77926.05107 | −1.449 | 0.0003 |
| Our DFT code | r2scan+rvv10 | 500 | Os5Pd3 | 14.521 | 66 | −77925.83741 | −4.449 | 0.0029 |
| Our DFT code | r2scan+rvv10 | 500 | Os5Pd3 | 14.550 | 66 | −77925.83803 | −5.062 | 0.0030 |
| Our DFT code | r2scan+rvv10 | 500 | Os5Pd3 | 14.896 | 66 | −77925.28402 | −6.593 | 0.0031 |
| Our DFT code | r2scan+rvv10 | 500 | Os5Pd3 | 14.957 | 66 | −77925.28662 | −7.806 | 0.0096 |
| Our DFT code | r2scan+rvv10 | 500 | Os5Pd3 | 15.353 | 66 | −77924.61758 | −6.131 | 0.0018 |
| Our DFT code | r2scan+rvv10 | 500 | Os5Pd3 | 15.448 | 66 | −77924.62420 | −7.548 | 0.0008 |
| Our DFT code | r2scan+rvv10 | 500 | Os5Pd3 | 15.460 | 66 | −77924.62428 | −7.772 | 0.0041 |
| Our DFT code | r2scan+rvv10 | 500 | Os5Pd3 | 15.959 | 66 | −77924.06785 | −4.181 | 0.0042 |
| Our DFT code | r2scan+rvv10 | 500 | Os5Pd3 | 16.043 | 66 | −77924.07286 | −5.277 | 0.0006 |
| Our DFT code | r2scan+rvv10 | 500 | Os5Pd3 | 16.057 | 66 | −77924.07296 | −5.531 | 0.0043 |
| Our DFT code | r2scan+rvv10 | 500 | Os5Pd3 | 14.755 | 66 | −77925.59011 | −6.870 | 0.0014 |
| Our DFT code | r2scan+rvv10 | 500 | Os5Pd3 | 14.747 | 66 | −77925.59015 | −6.697 | 0.0026 |
| Our DFT code | r2scan+rvv10 | 500 | Os5Pd3 | 15.209 | 66 | −77924.95433 | −8.345 | 0.0040 |
| Our DFT code | r2scan+rvv10 | 500 | Os5Pd3 | 15.196 | 66 | −77924.95442 | −8.095 | 0.0058 |
| Our DFT code | r2scan+rvv10 | 500 | Os5Pd3 | 15.077 | 66 | −77925.12224 | −8.109 | 0.0029 |
| Our DFT code | r2scan+rvv10 | 500 | Os5Pd3 | 15.328 | 66 | −77924.78712 | −8.100 | 0.0029 |
